# The filling of voids for F3-1: MnVFeCl8

Its self-consistent runs, the preliminary ones and those for corrections included. Energies and band edges depend on the program, functional, cutoff and k-points
| Program | Functional | Cutoff (eV) | Cell | Å³/atom | k-points | Energy (eV) | Pressure (GPa) | Largest force (eV/Å) |
| --- | --- | --- | --- | --- | --- | --- | --- | --- |
| VASP | r2scan+rvv10 (spin) | 600 | Mn2Fe2V2Cl16 | 22.785 | 7 | −218.30597 | −0.008 | 0.0344 |
| VASP | r2scan+rvv10 (spin) | 600 | Mn2Fe2V2Cl16 | 22.785 | 52 | −218.30667 | 0.115 | 0.0347 |
| VASP | r2scan+rvv10 (spin) | 500 | Mn2Fe2V2Cl16Li2 | 21.076 | 7 | −232.48760 |  | 0.5705 |
| VASP | r2scan+rvv10 (spin) | 600 | Mn2Fe2V2Cl16Li2 | 21.305 | 13 | −232.91560 | 0.029 | 0.0083 |
| VASP | r2scan+rvv10 (spin) | 500 | Mn2Fe2V2Cl16Li1 | 21.988 | 7 | −225.05788 |  | 0.9827 |
| VASP | r2scan+rvv10 (spin) | 600 | Mn2Fe2V2Cl16Li1 | 22.173 | 13 | −225.48843 | −0.001 | 0.0095 |
| VASP | r2scan+rvv10 (spin) | 600 | Mn2Fe2V2Cl16Li1 | 22.173 | 40 | −225.48851 | 0.101 | 0.0097 |
| VASP | r2scan+rvv10 (spin) | 500 | Mn2Fe2V2Cl16Li2 | 21.305 | 7 | −232.69951 |  | 0.0211 |
| VASP | r2scan+rvv10 (spin) | 600 | Mn2Fe2V2Cl16Li2 | 21.298 | 31 | −232.91501 | −0.020 | 0.0032 |
| VASP | r2scan+rvv10 (spin) | 500 | Mn2Fe2V2Cl16Li2 | 21.298 | 18 | −232.67877 |  | 0.5611 |
| VASP | r2scan+rvv10 (spin) | 500 | Mn2Fe2V2Cl16Li2 | 21.298 | 18 | −232.69659 |  | 0.0163 |
| VASP | r2scan+rvv10 (spin) | 500 | Mn2Fe2V2Cl16Li2 | 21.298 | 18 | −232.69698 |  | 0.0997 |
| VASP | r2scan+rvv10 (spin) | 500 | Mn2Fe2V2Cl16Li2 | 21.298 | 18 | −232.75887 |  | 0.1463 |
| VASP | r2scan+rvv10 (spin) | 500 | Mn2Fe2V2Cl16Li2 | 21.298 | 18 | −232.76587 |  | 0.1313 |
| VASP | r2scan+rvv10 (spin) | 500 | Mn2Fe2V2Cl16Li2 | 21.298 | 18 | −232.66361 |  | 0.5418 |
| VASP | r2scan+rvv10 (spin) | 600 | Mn2Fe2V2Cl16Li2 | 21.281 | 58 | −232.91579 | −0.004 | 0.0164 |
| VASP | r2scan+rvv10 (spin) | 600 | Mn2Fe2V2Cl16Li2 | 21.261 | 31 | −232.99131 | −0.005 | 0.0022 |
| VASP | r2scan+rvv10 (spin) | 600 | Mn2Fe2V2Cl16Li2 | 21.250 | 58 | −232.99149 | −0.023 | 0.0109 |
| VASP | r2scan+rvv10 (spin) | 600 | Mn2Fe2V2Cl16Li2 | 21.298 | 58 | −232.89758 | −0.001 | 0.5624 |
| VASP | r2scan+rvv10 (spin) | 500 | Mn1Cl2 | 24.195 | 10 | −32.47869 |  | 0.0380 |
| VASP | r2scan+rvv10 (spin) | 600 | Mn1Cl2 | 22.569 | 8 | −32.50898 | 0.082 | 0.0157 |
| VASP | r2scan+rvv10 (spin) | 600 | Mn1Cl2 | 22.553 | 8 | −32.50903 | 0.002 | 0.0006 |
| VASP | r2scan+rvv10 (spin) | 500 | Mn2Cl4 | 22.553 | 13 | −64.99451 |  | 0.0136 |
| VASP | r2scan+rvv10 (spin) | 500 | Mn1Cl2 | 22.553 | 10 | −32.49599 |  | 0.0049 |
| VASP | r2scan+rvv10 (spin) | 500 | Mn2Cl4 | 22.553 | 8 | −64.99296 |  | 0.0046 |
| VASP | r2scan+rvv10 (spin) | 500 | Mn1Cl2 | 22.553 | 16 | −32.49585 |  | 0.0043 |
| VASP | r2scan+rvv10 (spin) | 500 | Mn2Cl4 | 22.553 | 21 | −64.99562 |  | 0.0139 |
| VASP | r2scan+rvv10 (spin) | 500 | Mn1Cl2 | 22.553 | 20 | −32.49615 |  | 0.0044 |
| VASP | r2scan+rvv10 (spin) | 500 | Mn4Cl8 | 22.553 | 13 | −129.99299 |  | 0.0293 |
| VASP | r2scan+rvv10 (spin) | 600 | Mn1Cl2 | 22.553 | 40 | −32.50900 | 0.149 | 0.0008 |
| VASP | r2scan+rvv10 (spin) | 500 | V6Cl16 | 25.351 | 3 | −223.83118 |  | 0.0556 |
| VASP | r2scan+rvv10 (spin) | 600 | V6Cl16 | 22.272 | 6 | −224.30444 | −0.075 | 0.0242 |
| VASP | r2scan+rvv10 (spin) | 600 | V6Cl16 | 22.358 | 6 | −224.30594 | −0.004 | 0.0077 |
| VASP | r2scan+rvv10 | 500 | V6Cl16 | 22.358 | 7 | −215.15627 |  | 0.0741 |
| VASP | r2scan+rvv10 (spin) | 500 | V6Cl16 | 22.358 | 7 | −224.19802 |  | 0.0132 |
| VASP | r2scan+rvv10 (spin) | 500 | V6Cl16 | 22.358 | 13 | −224.06836 |  | 0.2103 |
| VASP | r2scan+rvv10 (spin) | 500 | V6Cl16 | 22.358 | 7 | −224.18906 |  | 0.0102 |
| VASP | r2scan+rvv10 (spin) | 600 | V6Cl16 | 22.332 | 6 | −224.29656 | −0.003 | 0.0042 |
| VASP | r2scan+rvv10 (spin) | 600 | V6Cl16 | 22.358 | 24 | −224.33114 | 0.029 | 0.0058 |
| VASP | r2scan+rvv10 (spin) | 600 | V6Cl16 | 22.332 | 24 | −224.32215 | 0.078 | 0.0042 |
| VASP | r2scan+rvv10 (spin) | 500 | V6Cl16 | 25.351 | 7 | −223.85523 |  | 0.0547 |
| VASP | r2scan+rvv10 (spin) | 500 | V6Cl16 | 25.351 | 13 | −223.70489 |  | 0.1781 |
| VASP | r2scan+rvv10 (spin) | 500 | V6Cl16 | 25.351 | 7 | −223.85315 |  | 0.0534 |
| VASP | r2scan+rvv10 (spin) | 500 | Li1Fe3Cl8 | 24.753 | 9 | −111.18978 |  | 0.0749 |
| VASP | r2scan+rvv10 (spin) | 600 | Li1Fe3Cl8 | 20.889 | 10 | −111.64633 | 0.102 | 0.0267 |
| VASP | r2scan+rvv10 (spin) | 600 | Li1Fe3Cl8 | 20.786 | 10 | −111.64666 | 0.009 | 0.0073 |
| VASP | r2scan+rvv10 | 500 | Li1Fe3Cl8 | 20.786 | 21 | −106.46226 |  | 1.4667 |
| VASP | r2scan+rvv10 (spin) | 500 | Li1Fe3Cl8 | 20.786 | 21 | −111.44240 |  | 0.0177 |
| VASP | r2scan+rvv10 (spin) | 500 | Li1Fe3Cl8 | 20.786 | 31 | −111.37950 |  | 0.1064 |
| VASP | r2scan+rvv10 (spin) | 500 | Li2Fe6Cl16 | 20.786 | 12 | −222.89728 |  | 0.0179 |
| VASP | r2scan+rvv10 (spin) | 600 | Li2Fe6Cl16 | 20.752 | 8 | −223.30896 | 0.066 | 0.0148 |
| VASP | r2scan+rvv10 (spin) | 600 | Li1Fe3Cl8 | 20.786 | 57 | −111.64982 | 0.192 | 0.0093 |
| VASP | r2scan+rvv10 (spin) | 600 | Li2Fe6Cl16 | 20.752 | 32 | −223.31335 | 0.191 | 0.0168 |
| VASP | r2scan+rvv10 (spin) | 500 | Li1Fe3Cl8 | 24.753 | 17 | −111.18524 |  | 0.0763 |
| VASP | r2scan+rvv10 (spin) | 500 | Li1Fe3Cl8 | 24.753 | 17 | −111.12337 |  | 0.1241 |
| VASP | r2scan+rvv10 (spin) | 500 | Li1Fe3Cl8 | 24.753 | 26 | −111.12808 |  | 0.1488 |
| VASP | r2scan+rvv10 (spin) | 500 | Li4Mn2Cl8 | 20.534 | 6 | −121.10036 |  | 0.0336 |
| VASP | r2scan+rvv10 (spin) | 600 | Li4Mn2Cl8 | 20.023 | 6 | −121.16934 | 0.046 | 0.0068 |
| VASP | r2scan+rvv10 (spin) | 500 | Li4Mn2Cl8 | 20.023 | 6 | −121.12299 |  | 0.0292 |
| VASP | r2scan+rvv10 (spin) | 500 | Li4Mn2Cl8 | 20.023 | 6 | −121.11966 |  | 0.0309 |
| VASP | r2scan+rvv10 (spin) | 500 | Li8Mn4Cl16 | 20.023 | 5 | −242.24876 |  | 0.0208 |
| VASP | r2scan+rvv10 (spin) | 600 | Li4Mn2Cl8 | 20.023 | 17 | −121.17316 | 0.086 | 0.0163 |
| VASP | r2scan+rvv10 (spin) | 600 | Mn2Fe2V2Cl16Li2 | 21.250 | 58 | −232.99147 | 0.121 | 0.0104 |
